# Ordering by a cluster expansion and Monte Carlo: Zr2Ti2Mn3Fe2Sn3F44

DFT here is VASP in r²SCAN+rVV10.

## The cells

The lattice of Zr2Ti2Mn3Fe2Sn3F44 (F1), in its primitive cell (Å, degrees and fractional coordinates), with the shared sites' fillings Ti 0.167, Mn 0.25, Fe 0.167, Zr 0.167, Sn 0.25
P1; a 7.731, b 8.760, c 11.986, α 95.0, β 97.5, γ 116.1
F 0.986 0.675 0.910
F 0.077 0.376 0.864
F 0.702 0.781 0.560
F 0.028 0.849 0.699
F 0.338 0.235 0.250
F 0.669 0.614 0.730
F 0.928 0.807 0.402
F 0.383 0.450 0.088
F 0.540 0.364 0.566
F 0.259 0.826 0.557
F 0.024 0.195 0.090
F 0.709 0.158 0.934
F 0.853 0.912 0.875
F 0.718 0.996 0.423
F 0.781 0.344 0.714
F 0.031 0.120 0.344
F 0.416 0.102 0.718
F 0.720 0.121 0.233
F 0.106 0.930 0.096
F 0.300 0.979 0.360
F 0.641 0.260 0.404
F 0.761 0.661 0.065
F 0.445 0.639 0.905
F 0.582 0.395 0.876
F 0.588 0.533 0.374
F 0.545 0.855 0.717
F 0.680 0.363 0.141
F 0.153 0.598 0.701
F 0.050 0.696 0.230
F 0.965 0.461 0.054
F 0.988 0.554 0.440
F 0.373 0.720 0.384
F 0.452 0.086 0.073
F 0.228 0.159 0.925
F 0.323 0.885 0.875
F 0.236 0.116 0.522
F 0.286 0.358 0.704
F 0.605 0.747 0.231
F 0.904 0.088 0.698
F 0.016 0.393 0.276
F 0.675 0.921 0.060
F 0.960 0.298 0.549
F 0.268 0.401 0.446
F 0.294 0.724 0.087
Ti/Mn/Fe/Zr/Sn 0.024 0.690 0.061
Ti/Mn/Fe/Zr/Sn 0.517 0.684 0.058
Ti/Mn/Fe/Zr/Sn 0.793 0.854 0.728
Ti/Mn/Fe/Zr/Sn 0.290 0.853 0.725
Ti/Mn/Fe/Zr/Sn 0.035 0.349 0.715
Ti/Mn/Fe/Zr/Sn 0.650 0.761 0.393
Ti/Mn/Fe/Zr/Sn 0.143 0.754 0.393
Ti/Mn/Fe/Zr/Sn 0.348 0.237 0.413
Ti/Mn/Fe/Zr/Sn 0.894 0.254 0.376
Ti/Mn/Fe/Zr/Sn 0.287 0.190 0.081
Ti/Mn/Fe/Zr/Sn 0.537 0.352 0.724
Ti/Mn/Fe/Zr/Sn 0.771 0.206 0.087

The last line of VASP's OSZICAR on the fine mesh, in eV for the primitive cell
O3, 56 atoms: 1 F= -.52582828E+03 E0= -.52582828E+03  d E =-.376482E-20  mag=    20.9991
F1-492, 56 atoms: 1 F= -.52566084E+03 E0= -.52564886E+03  d E =-.239747E-01  mag=    21.0002
O6, 56 atoms: 1 F= -.52561449E+03 E0= -.52561449E+03  d E =-.213083E-64  mag=    21.0000
O7, 56 atoms: 1 F= -.52555007E+03 E0= -.52555007E+03  d E =-.718128E-51  mag=    21.0002
O8, 56 atoms: 1 F= -.52532444E+03 E0= -.52532444E+03  d E =-.320181E-45  mag=    21.0001
O9, 56 atoms: 1 F= -.52524807E+03 E0= -.52524630E+03  d E =-.353726E-02  mag=    21.0003
O10, 56 atoms: 1 F= -.52512919E+03 E0= -.52512919E+03  d E =-.259699E-39  mag=    20.9989
O11, 56 atoms: 1 F= -.52494810E+03 E0= -.52494810E+03  d E =-.215760E-26  mag=    21.0003
O12, 56 atoms: 1 F= -.52489158E+03 E0= -.52489158E+03  d E =-.193193E-34  mag=    21.0005
O14, 56 atoms: 1 F= -.52457612E+03 E0= -.52456817E+03  d E =-.159050E-01  mag=    20.9999

Orderings in DFT, in meV per atom from the lowest. Those without an earlier name are named O with their rank
| Ordering | Atoms | Space group | Volume (Å³/atom) | Gap in r²SCAN+rVV10 (eV) | DFT | Predicted with it left out |
| --- | --- | --- | --- | --- | --- | --- |
| F1-1 | 56 | P1 | 12.57 | 0.000 | 0.00 | 7.25 |
| F1-6 | 56 | P1 | 12.55 | 0.000 | 0.38 | 2.51 |
| O3 | 56 | P1 | 12.53 | 0.782 | 4.93 | 15.37 |
| F1-220 | 56 | P1 | 12.62 | 0.581 | 6.73 | 17.87 |
| F1-492 | 56 | P1 | 12.52 | 0.031 | 8.13 | 11.34 |
| O6 | 56 | P1 | 12.48 | 0.929 | 8.74 | 11.19 |
| O7 | 56 | P1 | 12.08 | 1.131 | 9.89 | 12.69 |
| O8 | 56 | P1 | 12.47 | 0.610 | 13.92 | 12.69 |
| O9 | 56 | P1 | 12.46 | 0.031 | 15.32 | 7.94 |
| O10 | 56 | P1 | 12.42 | 0.652 | 17.41 | 16.69 |
| O11 | 56 | P1 | 12.71 | 1.242 | 20.64 | 15.39 |
| O12 | 56 | P1 | 12.57 | 0.820 | 21.65 | 17.00 |
| F1-SQS | 56 | P1 | 12.74 | 0.380 | 23.79 | 18.21 |
| O14 | 56 | P1 | 12.64 | 0.079 | 27.43 | 13.24 |

## The lowest new orderings as DFT relaxed them

O3: a 7.604, b 8.733, c 12.154, α 95.1, β 97.5, γ 117.1
F 0.023 0.676 0.927
F 0.087 0.377 0.869
F 0.657 0.772 0.562
F 0.022 0.844 0.667
F 0.352 0.239 0.242
F 0.674 0.615 0.744
F 0.926 0.809 0.424
F 0.377 0.451 0.090
F 0.542 0.385 0.573
F 0.296 0.838 0.549
F 0.050 0.192 0.090
F 0.711 0.144 0.927
F 0.897 0.922 0.881
F 0.727 0.001 0.429
F 0.791 0.373 0.725
F 0.038 0.118 0.330
F 0.431 0.131 0.707
F 0.687 0.102 0.241
F 0.117 0.944 0.096
F 0.304 0.987 0.352
F 0.639 0.261 0.409
F 0.742 0.650 0.056
F 0.437 0.655 0.923
F 0.582 0.388 0.870
F 0.560 0.518 0.390
F 0.547 0.876 0.738
F 0.608 0.333 0.116
F 0.166 0.607 0.696
F 0.014 0.692 0.229
F 0.952 0.449 0.059
F 0.974 0.532 0.433
F 0.358 0.702 0.360
F 0.440 0.042 0.057
F 0.263 0.183 0.936
F 0.291 0.906 0.848
F 0.217 0.113 0.519
F 0.304 0.364 0.710
F 0.643 0.743 0.240
F 0.916 0.106 0.695
F 0.975 0.372 0.253
F 0.696 0.923 0.073
F 0.946 0.298 0.554
F 0.215 0.401 0.442
F 0.324 0.729 0.116
Mn 0.031 0.692 0.069
Ti 0.521 0.682 0.067
Sn 0.798 0.866 0.724
Mn 0.290 0.868 0.708
Fe 0.051 0.372 0.723
Fe 0.644 0.758 0.394
Sn 0.141 0.756 0.390
Zr 0.359 0.254 0.414
Sn 0.893 0.249 0.386
Ti 0.307 0.180 0.078
Mn 0.549 0.367 0.727
Zr 0.774 0.195 0.086
Energy 4.93 meV per atom.

O6: a 7.615, b 8.628, c 12.144, α 95.7, β 97.7, γ 116.1
F 0.013 0.677 0.918
F 0.069 0.385 0.857
F 0.658 0.771 0.562
F 0.021 0.841 0.670
F 0.353 0.234 0.250
F 0.683 0.618 0.750
F 0.937 0.809 0.436
F 0.374 0.454 0.104
F 0.528 0.402 0.574
F 0.288 0.815 0.553
F 0.052 0.193 0.085
F 0.720 0.147 0.925
F 0.913 0.939 0.882
F 0.720 0.992 0.427
F 0.795 0.357 0.702
F 0.009 0.091 0.319
F 0.423 0.110 0.702
F 0.669 0.115 0.243
F 0.120 0.943 0.095
F 0.321 0.989 0.356
F 0.649 0.260 0.430
F 0.767 0.665 0.060
F 0.439 0.648 0.927
F 0.607 0.392 0.882
F 0.578 0.520 0.384
F 0.539 0.858 0.741
F 0.615 0.348 0.122
F 0.154 0.594 0.706
F 0.012 0.696 0.231
F 0.948 0.458 0.055
F 0.978 0.522 0.422
F 0.346 0.691 0.357
F 0.440 0.059 0.054
F 0.271 0.202 0.936
F 0.293 0.907 0.851
F 0.220 0.115 0.512
F 0.278 0.356 0.718
F 0.636 0.748 0.246
F 0.904 0.106 0.696
F 0.973 0.359 0.240
F 0.699 0.936 0.079
F 0.984 0.304 0.555
F 0.222 0.390 0.421
F 0.293 0.734 0.108
Ti 0.028 0.700 0.061
Fe 0.524 0.692 0.075
Sn 0.796 0.862 0.728
Mn 0.286 0.859 0.711
Mn 0.038 0.360 0.714
Mn 0.644 0.755 0.399
Sn 0.145 0.760 0.391
Sn 0.384 0.260 0.418
Zr 0.900 0.243 0.378
Ti 0.313 0.208 0.080
Fe 0.542 0.358 0.733
Zr 0.764 0.196 0.084
Energy 8.74 meV per atom.

## Every temperature

Canonical Monte Carlo (mchammer), cooling 16 boxes of 6×6×4 cells with 1728 shared sites, for about 82 kept sweeps at each temperature. Energies are from the lowest ordering in DFT, and ± is the standard error over the boxes. Vibrations are left out. The random limit has 19.88 meV per atom (its height over that ordering's fitted energy varies by ± 5.28 over refits), and an entropy of 0.3405 k per atom, from which the rest is integrated. Its error grows on cooling, and can take it below zero
| T (K) | Energy (meV/atom) | Heat capacity (k per shared site) | Entropy (k/atom) | Free energy (meV/atom) |
| --- | --- | --- | --- | --- |
| 40000 | 19.46 ± 0.01 | 0.000 ± 0.000 | 0.3404 | −1154.03 |
| 16000 | 19.28 ± 0.01 | 0.001 ± 0.000 | 0.3404 | −449.99 |
| 9000 | 19.07 ± 0.01 | 0.003 ± 0.000 | 0.3401 | −244.73 |
| 6000 | 18.78 ± 0.01 | 0.007 ± 0.000 | 0.3397 | −156.85 |
| 4000 | 18.37 ± 0.01 | 0.019 ± 0.001 | 0.3387 | −98.37 |
| 3000 | 17.94 ± 0.01 | 0.029 ± 0.002 | 0.3372 | −69.24 |
| 2400 | 17.49 ± 0.01 | 0.056 ± 0.003 | 0.3352 | −51.85 |
| 2000 | 16.96 ± 0.01 | 0.085 ± 0.005 | 0.3324 | −40.34 |
| 1700 | 16.38 ± 0.01 | 0.128 ± 0.009 | 0.3288 | −31.79 |
| 1450 | 15.63 ± 0.01 | 0.190 ± 0.012 | 0.3232 | −24.76 |
| 1200 | 14.34 ± 0.02 | 0.377 ± 0.025 | 0.3119 | −17.91 |
| 1050 | 13.11 ± 0.02 | 0.522 ± 0.033 | 0.2991 | −13.95 |
| 900 | 11.20 ± 0.02 | 0.782 ± 0.031 | 0.2762 | −10.22 |
| 852 | 10.45 ± 0.02 | 0.934 ± 0.049 | 0.2662 | −9.10 |
| 818 | 9.78 ± 0.02 | 0.900 ± 0.046 | 0.2570 | −8.33 |
| 780 | 9.11 ± 0.02 | 0.996 ± 0.042 | 0.2472 | −7.51 |
| 750 | 8.44 ± 0.02 | 1.119 ± 0.066 | 0.2370 | −6.88 |
| 716 | 7.76 ± 0.02 | 1.097 ± 0.036 | 0.2263 | −6.20 |
| 680 | 6.96 ± 0.01 | 1.153 ± 0.049 | 0.2129 | −5.52 |
| 648 | 6.29 ± 0.02 | 1.178 ± 0.058 | 0.2013 | −4.95 |
| 614 | 5.57 ± 0.01 | 1.080 ± 0.049 | 0.1881 | −4.38 |
| 600 | 5.29 ± 0.01 | 1.081 ± 0.079 | 0.1826 | −4.15 |
| 579 | 4.86 ± 0.02 | 1.004 ± 0.044 | 0.1743 | −3.83 |
| 545 | 4.23 ± 0.02 | 1.049 ± 0.063 | 0.1612 | −3.34 |
| 520 | 3.80 ± 0.02 | 0.727 ± 0.036 | 0.1518 | −3.00 |
| 450 | 2.65 ± 0.02 | 0.711 ± 0.069 | 0.1242 | −2.16 |
| 390 | 1.92 ± 0.03 | 0.448 ± 0.061 | 0.1038 | −1.57 |
| 340 | 1.42 ± 0.02 | 0.337 ± 0.068 | 0.0879 | −1.15 |
| 300 | 1.06 ± 0.01 | 0.283 ± 0.039 | 0.0748 | −0.87 |
| 260 | 0.82 ± 0.01 | 0.160 ± 0.018 | 0.0646 | −0.63 |
| 225 | 0.64 ± 0.01 | 0.173 ± 0.026 | 0.0559 | −0.45 |
| 195 | 0.51 ± 0.01 | 0.115 ± 0.018 | 0.0487 | −0.31 |
| 170 | 0.41 ± 0.01 | 0.090 ± 0.017 | 0.0425 | −0.21 |
| 145 | 0.33 ± 0.01 | 0.114 ± 0.038 | 0.0367 | −0.13 |
| 125 | 0.26 ± 0.01 | 0.089 ± 0.015 | 0.0309 | −0.07 |
| 105 | 0.22 ± 0.01 | 0.069 ± 0.010 | 0.0261 | −0.02 |
| 90 | 0.17 ± 0.01 | 0.062 ± 0.013 | 0.0211 | 0.01 |
| 75 | 0.14 ± 0.01 | 0.061 ± 0.013 | 0.0159 | 0.03 |
| 62 | 0.11 ± 0.00 | 0.069 ± 0.014 | 0.0110 | 0.05 |
| 50 | 0.08 ± 0.00 | 0.038 ± 0.013 | 0.0053 | 0.06 |
| 40 | 0.07 ± 0.00 | 0.032 ± 0.009 | 0.0018 | 0.06 |

Order of Ti/Mn/Fe/Zr/Sn in those boxes. α is the Warren–Cowley parameter of a shell, with its number of neighbours: negative where unlike neighbours are commoner than by chance. The strongest wave's share of the occupations' variance, and the correlation beyond a quarter of the box along each axis (a root mean square), are near 0 without long-range order. Both leave out the order that comes from each element's preference for kinds of site, which the next table has, so they are also 0 in a crystal that is fully ordered in that way
| T (K) | α at 3.41 Å (0.167) | α at 3.55 Å (0.167) | α at 3.90 Å (4.67) | α at 4.21 Å (0.333) | α at 5.35 Å (11.7) | Strongest wave | Far along a | Far along b | Far along c |
| --- | --- | --- | --- | --- | --- | --- | --- | --- | --- |
| 40000 | 0.005 | 0.003 | 0.000 | 0.003 | 0.000 | 0.019 | 0.01 | 0.01 | 0.02 |
| 16000 | 0.001 | −0.001 | 0.000 | −0.006 | −0.001 | 0.019 | 0.02 | 0.01 | 0.01 |
| 9000 | −0.007 | −0.002 | 0.001 | 0.002 | 0.000 | 0.019 | 0.02 | 0.01 | 0.02 |
| 6000 | 0.004 | −0.006 | 0.001 | −0.006 | −0.001 | 0.019 | 0.02 | 0.01 | 0.02 |
| 4000 | −0.001 | 0.007 | 0.001 | −0.005 | −0.001 | 0.019 | 0.01 | 0.01 | 0.01 |
| 3000 | −0.001 | 0.009 | 0.001 | −0.007 | 0.000 | 0.019 | 0.01 | 0.01 | 0.02 |
| 2400 | −0.001 | 0.006 | 0.001 | −0.007 | −0.001 | 0.019 | 0.02 | 0.01 | 0.01 |
| 2000 | −0.003 | 0.018 | 0.001 | −0.009 | −0.001 | 0.019 | 0.01 | 0.01 | 0.01 |
| 1700 | 0.004 | 0.023 | 0.003 | −0.015 | −0.001 | 0.019 | 0.02 | 0.01 | 0.01 |
| 1450 | 0.002 | 0.024 | 0.003 | −0.017 | −0.003 | 0.019 | 0.02 | 0.01 | 0.02 |
| 1200 | 0.014 | 0.038 | 0.003 | −0.013 | −0.005 | 0.019 | 0.01 | 0.01 | 0.01 |
| 1050 | 0.025 | 0.057 | 0.003 | −0.009 | −0.006 | 0.019 | 0.01 | 0.01 | 0.02 |
| 900 | 0.046 | 0.087 | 0.003 | −0.013 | −0.010 | 0.018 | 0.02 | 0.02 | 0.02 |
| 852 | 0.049 | 0.094 | 0.002 | −0.009 | −0.012 | 0.018 | 0.01 | 0.01 | 0.01 |
| 818 | 0.061 | 0.106 | 0.002 | −0.008 | −0.013 | 0.017 | 0.02 | 0.01 | 0.01 |
| 780 | 0.067 | 0.118 | 0.001 | −0.006 | −0.015 | 0.017 | 0.01 | 0.01 | 0.01 |
| 750 | 0.075 | 0.132 | 0.000 | −0.003 | −0.016 | 0.017 | 0.01 | 0.01 | 0.01 |
| 716 | 0.084 | 0.145 | −0.001 | −0.001 | −0.018 | 0.016 | 0.01 | 0.01 | 0.01 |
| 680 | 0.092 | 0.160 | −0.003 | 0.002 | −0.020 | 0.016 | 0.01 | 0.01 | 0.01 |
| 648 | 0.098 | 0.178 | −0.005 | 0.005 | −0.022 | 0.015 | 0.01 | 0.01 | 0.01 |
| 614 | 0.105 | 0.189 | −0.007 | 0.008 | −0.024 | 0.015 | 0.01 | 0.01 | 0.01 |
| 600 | 0.110 | 0.195 | −0.008 | 0.009 | −0.025 | 0.015 | 0.01 | 0.01 | 0.01 |
| 579 | 0.114 | 0.204 | −0.009 | 0.011 | −0.026 | 0.014 | 0.01 | 0.01 | 0.01 |
| 545 | 0.117 | 0.225 | −0.011 | 0.015 | −0.028 | 0.014 | 0.01 | 0.01 | 0.01 |
| 520 | 0.117 | 0.230 | −0.014 | 0.018 | −0.029 | 0.013 | 0.01 | 0.01 | 0.01 |
| 450 | 0.111 | 0.259 | −0.019 | 0.027 | −0.034 | 0.012 | 0.01 | 0.01 | 0.01 |
| 390 | 0.099 | 0.279 | −0.021 | 0.030 | −0.037 | 0.011 | 0.01 | 0.01 | 0.01 |
| 340 | 0.067 | 0.319 | −0.019 | 0.051 | −0.040 | 0.011 | 0.01 | 0.01 | 0.01 |
| 300 | 0.039 | 0.350 | −0.017 | 0.064 | −0.043 | 0.010 | 0.01 | 0.01 | 0.01 |
| 260 | −0.004 | 0.363 | −0.015 | 0.072 | −0.045 | 0.010 | 0.01 | 0.01 | 0.01 |
| 225 | −0.051 | 0.391 | −0.009 | 0.083 | −0.047 | 0.011 | 0.01 | 0.01 | 0.01 |
| 195 | −0.089 | 0.436 | −0.002 | 0.102 | −0.050 | 0.011 | 0.01 | 0.01 | 0.01 |
| 170 | −0.127 | 0.490 | 0.009 | 0.132 | −0.052 | 0.011 | 0.02 | 0.01 | 0.01 |
| 145 | −0.157 | 0.530 | 0.017 | 0.148 | −0.055 | 0.010 | 0.01 | 0.01 | 0.01 |
| 125 | −0.184 | 0.606 | 0.030 | 0.182 | −0.059 | 0.008 | 0.01 | 0.01 | 0.01 |
| 105 | −0.207 | 0.657 | 0.038 | 0.207 | −0.062 | 0.008 | 0.01 | 0.01 | 0.01 |
| 90 | −0.220 | 0.705 | 0.049 | 0.228 | −0.065 | 0.007 | 0.01 | 0.01 | 0.01 |
| 75 | −0.233 | 0.753 | 0.058 | 0.252 | −0.068 | 0.005 | 0.01 | 0.01 | 0.01 |
| 62 | −0.239 | 0.799 | 0.067 | 0.274 | −0.071 | 0.005 | 0.01 | 0.01 | 0.00 |
| 50 | −0.246 | 0.843 | 0.075 | 0.296 | −0.074 | 0.004 | 0.00 | 0.00 | 0.00 |
| 40 | −0.248 | 0.874 | 0.080 | 0.311 | −0.076 | 0.003 | 0.00 | 0.00 | 0.00 |

The three sizes side by side, as 4×2×2 / 4×4×4 / 6×6×4 cells, with about 2667 / 322 / 82 kept sweeps at each temperature. A larger box whose energy stays above a smaller one's may have fallen out of equilibrium, and its entropy is then too high
| T (K) | Energy (meV/atom) | Heat capacity (k per shared site) | Strongest wave of Ti/Mn/Fe/Zr/Sn |
| --- | --- | --- | --- |
| 40000 | 19.46 / 19.46 / 19.46 | 0.00 / 0.00 / 0.00 | 0.14 / 0.04 / 0.02 |
| 16000 | 19.30 / 19.28 / 19.28 | 0.00 / 0.00 / 0.00 | 0.14 / 0.04 / 0.02 |
| 9000 | 19.05 / 19.06 / 19.07 | 0.00 / 0.00 / 0.00 | 0.14 / 0.04 / 0.02 |
| 6000 | 18.79 / 18.78 / 18.78 | 0.01 / 0.01 / 0.01 | 0.14 / 0.04 / 0.02 |
| 4000 | 18.38 / 18.38 / 18.37 | 0.02 / 0.02 / 0.02 | 0.14 / 0.04 / 0.02 |
| 3000 | 17.95 / 17.94 / 17.94 | 0.03 / 0.03 / 0.03 | 0.15 / 0.04 / 0.02 |
| 2400 | 17.47 / 17.48 / 17.49 | 0.05 / 0.05 / 0.06 | 0.14 / 0.04 / 0.02 |
| 2000 | 16.95 / 16.97 / 16.96 | 0.09 / 0.09 / 0.08 | 0.14 / 0.04 / 0.02 |
| 1700 | 16.36 / 16.37 / 16.38 | 0.13 / 0.13 / 0.13 | 0.14 / 0.04 / 0.02 |
| 1450 | 15.60 / 15.62 / 15.63 | 0.21 / 0.21 / 0.19 | 0.14 / 0.04 / 0.02 |
| 1200 | 14.29 / 14.33 / 14.34 | 0.37 / 0.36 / 0.38 | 0.14 / 0.04 / 0.02 |
| 1050 | 13.04 / 13.09 / 13.11 | 0.54 / 0.50 / 0.52 | 0.14 / 0.04 / 0.02 |
| 900 | 11.08 / 11.20 / 11.20 | 0.84 / 0.78 / 0.78 | 0.13 / 0.04 / 0.02 |
| 852 | 10.26 / 10.40 / 10.45 | 0.94 / 0.92 / 0.93 | 0.13 / 0.04 / 0.02 |
| 818 | 9.69 / 9.80 / 9.78 | 1.05 / 1.04 / 0.90 | 0.12 / 0.04 / 0.02 |
| 780 | 8.97 / 9.05 / 9.11 | 1.05 / 1.08 / 1.00 | 0.12 / 0.04 / 0.02 |
| 750 | 8.35 / 8.45 / 8.44 | 1.14 / 1.14 / 1.12 | 0.12 / 0.03 / 0.02 |
| 716 | 7.59 / 7.72 / 7.76 | 1.14 / 1.11 / 1.10 | 0.11 / 0.03 / 0.02 |
| 680 | 6.87 / 6.97 / 6.96 | 1.18 / 1.17 / 1.15 | 0.11 / 0.03 / 0.02 |
| 648 | 6.16 / 6.28 / 6.29 | 1.15 / 1.18 / 1.18 | 0.10 / 0.03 / 0.02 |
| 614 | 5.48 / 5.57 / 5.57 | 1.10 / 1.13 / 1.08 | 0.10 / 0.03 / 0.01 |
| 600 | 5.18 / 5.26 / 5.29 | 1.01 / 1.14 / 1.08 | 0.09 / 0.03 / 0.01 |
| 579 | 4.77 / 4.84 / 4.86 | 1.05 / 1.06 / 1.00 | 0.09 / 0.03 / 0.01 |
| 545 | 4.13 / 4.20 / 4.23 | 0.96 / 0.94 / 1.05 | 0.09 / 0.03 / 0.01 |
| 520 | 3.69 / 3.75 / 3.80 | 0.97 / 0.88 / 0.73 | 0.08 / 0.03 / 0.01 |
| 450 | 2.59 / 2.67 / 2.65 | 0.72 / 0.74 / 0.71 | 0.07 / 0.02 / 0.01 |
| 390 | 1.84 / 1.90 / 1.92 | 0.58 / 0.52 / 0.45 | 0.07 / 0.02 / 0.01 |
| 340 | 1.29 / 1.39 / 1.42 | 0.48 / 0.39 / 0.34 | 0.06 / 0.02 / 0.01 |
| 300 | 0.97 / 1.00 / 1.06 | 0.38 / 0.29 / 0.28 | 0.06 / 0.02 / 0.01 |
| 260 | 0.68 / 0.74 / 0.82 | 0.32 / 0.21 / 0.16 | 0.05 / 0.02 / 0.01 |
| 225 | 0.49 / 0.57 / 0.64 | 0.22 / 0.20 / 0.17 | 0.05 / 0.02 / 0.01 |
| 195 | 0.38 / 0.45 / 0.51 | 0.23 / 0.16 / 0.11 | 0.05 / 0.02 / 0.01 |
| 170 | 0.28 / 0.36 / 0.41 | 0.16 / 0.13 / 0.09 | 0.04 / 0.02 / 0.01 |
| 145 | 0.23 / 0.26 / 0.33 | 0.17 / 0.11 / 0.11 | 0.04 / 0.02 / 0.01 |
| 125 | 0.14 / 0.22 / 0.26 | 0.14 / 0.09 / 0.09 | 0.03 / 0.02 / 0.01 |
| 105 | 0.09 / 0.16 / 0.22 | 0.15 / 0.06 / 0.07 | 0.02 / 0.01 / 0.01 |
| 90 | 0.06 / 0.11 / 0.17 | 0.12 / 0.08 / 0.06 | 0.01 / 0.01 / 0.01 |
| 75 | 0.03 / 0.07 / 0.14 | 0.08 / 0.05 / 0.06 | 0.00 / 0.01 / 0.01 |
| 62 | 0.01 / 0.05 / 0.11 | 0.05 / 0.03 / 0.07 | 0.00 / 0.00 / 0.00 |
| 50 | 0.00 / 0.02 / 0.08 | 0.02 / 0.03 / 0.04 | 0.00 / 0.00 / 0.00 |
| 40 | 0.00 / 0.01 / 0.07 | 0.01 / 0.01 / 0.03 | 0.00 / 0.00 / 0.00 |
